# Thermal conductivity of the lattice: DyZnBi2Cl11, polymorph S70

The nominal charges in DyZnBi2Cl11 are Dy +3, Zn +2, Bi +3 and Cl -1.

Thermal conductivity of the lattice of polymorph S70, from three-phonon and isotope scattering in the learned potential (phono3py, relaxation times, with the terms between branches)
| T (K) | Mean over directions (W/(m K)) | Share from coherence between branches |
| --- | --- | --- |
| 100 | 2.47 | 6% |
| 200 | 1.31 | 17% |
| 300 | 0.972 | 26% |
| 600 | 0.647 | 45% |
| 900 | 0.543 | 56% |

At 300 K, in W/(m K)
| Mean | Error bar | Along a | Along b | Along c | Mean with 30 nm grains |
| --- | --- | --- | --- | --- | --- |
| 1.0 | ±0.3 | 1.43 | 0.625 | 0.856 | 0.688 |

Sources of the error bar of S70, added in quadrature
| Source | Arithmetic | Change (W/(m K)) |
| --- | --- | --- |
| Mesh, carried on to an endless one | (0.972 − 0.816)/(∛(210/66) − 1) | 0.331 |
| Range of the constants | 0.755 − 0.816 | −0.061 |

Diffusivity κ/C and effusivity √(κC) of S70, from the mean conductivity and the harmonic heat capacity
| T (K) | κ (W/(m K)) | C (MJ/(m³ K)) | Diffusivity (mm²/s) | Effusivity (W √s/(m² K)) |
| --- | --- | --- | --- | --- |
| 100 | 2.47 | 1.05 | 2.34 | 1610 |
| 300 | 0.972 | 1.51 | 0.645 | 1210 |
| 600 | 0.647 | 1.57 | 0.411 | 1010 |

The modes of S70 at 300 K, with medians weighted by the heat carried as particles
| Median frequency (THz) | Speed (km/s) | Lifetime (ps) | Mean free path (nm) |
| --- | --- | --- | --- |
| 0.7 | 1.74 | 11 | 17 |

Anharmonicity of S70
| T (K) | Width ÷ frequency, capped at 100%, mean by heat capacity | Heat capacity in overdamped modes | Anharmonic share of the rms force |
| --- | --- | --- | --- |
| 100 | 1.5% | 0.0% | 19% |
| 300 | 4.7% | 0.0% | 33% |
| 600 | 9.5% | 0.0% | 47% |

Limits and warnings
The bar is the mean's alone, and covers the mesh and the range of the third-order constants, but those constants weren't tested against DFT for S70. It doesn't cover the harmonic supercell's size, four-phonon scattering, the shift of frequencies with temperature or defects, which may matter more.
The formula for the coherence counts beating within one layer, chain or molecular unit as flow, even where no force joins that unit to the next. So it can overstate the conductivity across weak bonds, and with it the mean, which the bar doesn't cover.
In S70 a coarser mesh changes the value at 300 K by −16%, so it isn't converged to better than that.
For these phonons DFT's structure of S70 was relaxed afresh in the learned potential, which changed it by 0.3% in volume and up to 0.34 Å in an atom's place. The phonons are those of the result, which can differ from the search's structure too.
With the force constants interpolated between the supercell's own wave vectors, S70 has imaginary modes down to 0.26i THz, which are left out of any sum that meets them. At q = (0, −1/2, 0) in the conventional cell's reciprocal axes, interpolation gives 0.26i THz, and a supercell that holds that wave vector gives 0.25 THz. So that mode is an artefact of the interpolation.
In S70 47% of the rms force at 600 K isn't harmonic, so its values at that temperature and above are rough.
For Bi in S70 42% of the rms force isn't harmonic at 300 K, so that element's motion is rough from there.
No separate long-range electric term is added to the phonons, so the splitting of longitudinal from transverse optical modes is missing at Γ and rough near it.
The values are for a perfect crystal, and assume that the phase survives at each temperature.

Wall time and hardware
The test of anharmonicity, the third-order constants and phono3py's three runs, in the learned potential, for S70 (30 atoms in the cell): 787 s on one H100 and 20 CPU cores, both shared with up to five other calculations.




Further known sources of error: the mesh of k-points or wave vectors.